# More states and competing phases in DFT: K2Ca2Ge3F18

DFT here is VASP in r²SCAN+rVV10.

S8, as DFT relaxed it:
P1; a 4.806, b 9.396, c 15.612, α 90.0, β 94.4, γ 90.9
K 0.402 0.695 0.078
K 0.929 0.807 0.575
K 0.698 0.200 0.424
K 0.120 0.310 0.923
Ca 0.953 0.350 0.655
Ca 0.418 0.160 0.146
Ca 0.114 0.849 0.843
Ca 0.664 0.655 0.344
Ge 0.575 0.066 0.691
Ge 0.319 0.941 0.308
Ge 0.486 0.566 0.807
Ge 0.057 0.437 0.193
Ge 0.305 0.500 0.500
Ge 0.764 0.001 0.997
F 0.652 0.439 0.877
F 0.577 0.075 0.279
F 0.402 0.937 0.622
F 0.230 0.291 0.247
F 0.775 0.124 0.601
F 0.893 0.044 0.895
F 0.636 0.960 0.099
F 0.181 0.546 0.603
F 0.086 0.794 0.331
F 0.292 0.700 0.745
F 0.779 0.316 0.157
F 0.325 0.202 0.661
F 0.566 0.885 0.395
F 0.500 0.815 0.243
F 0.740 0.703 0.838
F 0.286 0.623 0.897
F 0.234 0.388 0.097
F 0.897 0.583 0.137
F 0.609 0.416 0.551
F 0.776 0.201 0.753
F 0.677 0.518 0.718
F 0.216 0.434 0.776
F 0.169 0.060 0.378
F 0.117 0.994 0.213
F 0.386 0.019 0.781
F 0.841 0.936 0.722
F 0.348 0.552 0.228
F 0.885 0.473 0.289
F 0.489 0.667 0.495
F 0.426 0.457 0.397
F 0.998 0.585 0.451
F 0.120 0.333 0.506
F 0.948 0.836 0.995
F 0.460 0.912 0.946
F 0.065 0.093 0.048
F 0.581 0.167 0.999
K has 7 to 9 F at 2.57–3.12 Å; Ca has 8 F at 2.23–2.58 Å; Ge has 6 F at 1.77–1.84 Å.

The relaxation of S8 on the coarser k-mesh, printed by the script:
step   energy/eV  volume/Å³  force/(eV/Å)  pressure/GPa  cycles
   1  -421.71371    705.999        0.5348         1.639      15
   2  -421.69901    691.971        0.5391         2.551      12
   3  -421.86945    700.771        0.0362        -0.092      13
   4  -421.86828    701.113         0.067        -0.022      13
   5  -421.87516    701.934        0.0381        -0.276      15
   6  -421.87145     699.55          0.05         0.077      11
   7   -421.8737    699.252        0.0364           0.1      13
   8  -421.87641    701.355        0.0194        -0.251      15
   9  -421.87695    700.041        0.0163         0.081      13
  10  -421.87742    700.632        0.0126         0.132      12
  11  -421.87594    702.862        0.0195         -0.17      14

VASP's OSZICAR for S8, on the final 5×3×2 k-mesh:
       N       E                     dE             d eps       ncg     rms          rms(c)
DAV:   1    -0.421878572686E+03   -0.42188E+03   -0.33571E-05  8270   0.418E-02    0.197E-02
DAV:   2    -0.421878574300E+03   -0.16142E-05   -0.43621E-06  6300   0.161E-02    0.201E-02
DAV:   3    -0.421878574475E+03   -0.17510E-06   -0.23126E-06  5800   0.114E-02    0.246E-02
DAV:   4    -0.421878574436E+03    0.38555E-07   -0.12684E-06  5440   0.119E-02    0.228E-02
DAV:   5    -0.421878574171E+03    0.26553E-06   -0.79105E-07  5440   0.144E-02
   1 F= -.42187857E+03 E0= -.42187857E+03  d E =-.187964E-17

S9, as DFT relaxed it:
P1; a 4.819, b 9.382, c 15.710, α 92.3, β 93.2, γ 90.9
K 0.661 0.698 0.063
K 0.183 0.304 0.391
K 0.264 0.867 0.535
K 0.383 0.292 0.925
Ca 0.306 0.352 0.664
Ca 0.656 0.151 0.153
Ca 0.420 0.844 0.826
Ca 0.785 0.664 0.333
Ge 0.918 0.067 0.687
Ge 0.173 0.940 0.298
Ge 0.793 0.558 0.815
Ge 0.279 0.443 0.180
Ge 0.835 0.545 0.516
Ge 0.028 0.994 0.994
F 0.958 0.458 0.896
F 0.385 0.981 0.212
F 0.741 0.951 0.609
F 0.457 0.312 0.247
F 0.678 0.449 0.419
F 0.183 0.023 0.894
F 0.876 0.964 0.095
F 0.165 0.928 0.711
F 0.957 0.813 0.233
F 0.593 0.664 0.740
F 0.013 0.310 0.155
F 0.687 0.212 0.662
F 0.957 0.888 0.384
F 0.102 0.593 0.442
F 0.026 0.710 0.834
F 0.568 0.633 0.895
F 0.478 0.370 0.095
F 0.126 0.568 0.113
F 0.372 0.052 0.373
F 0.119 0.192 0.758
F 0.001 0.486 0.734
F 0.542 0.414 0.791
F 0.945 0.085 0.271
F 0.390 0.789 0.325
F 0.708 0.013 0.771
F 0.142 0.129 0.605
F 0.562 0.568 0.211
F 0.100 0.503 0.273
F 0.555 0.488 0.577
F 0.021 0.386 0.542
F 0.652 0.698 0.477
F 0.012 0.646 0.599
F 0.193 0.825 0.000
F 0.724 0.911 0.940
F 0.327 0.084 0.049
F 0.861 0.164 0.993
K has 8 or 9 F at 2.55–3.10 Å; Ca has 7 or 8 F at 2.25–2.54 Å; Ge has 6 F at 1.75–1.85 Å.

The relaxation of S9 on the coarser k-mesh, printed by the script:
step   energy/eV  volume/Å³  force/(eV/Å)  pressure/GPa  cycles
   1  -421.64843    711.309        0.5866         1.282      21
   2  -421.64609    697.177         0.578          2.45      11
   3  -421.80337    704.387        0.0672        -0.072      14
   4  -421.79556    706.671        0.0833        -0.127      14
   5  -421.80963    708.523        0.0252        -0.108      14

VASP's OSZICAR for S9, on the final 5×3×2 k-mesh:
       N       E                     dE             d eps       ncg     rms          rms(c)
DAV:   1    -0.421810124445E+03   -0.42181E+03   -0.36450E-05  8850   0.424E-02    0.241E-02
DAV:   2    -0.421810125914E+03   -0.14685E-05   -0.40964E-06  6250   0.162E-02    0.235E-02
DAV:   3    -0.421810125568E+03    0.34580E-06   -0.12781E-06  5820   0.189E-02    0.182E-02
DAV:   4    -0.421810126329E+03   -0.76134E-06   -0.25741E-06  5450   0.392E-02    0.593E-03
DAV:   5    -0.421810125663E+03    0.66682E-06   -0.19922E-06  5440   0.271E-02
   1 F= -.42181013E+03 E0= -.42181013E+03  d E =-.831272E-16

S13, as DFT relaxed it:
P1; a 4.782, b 9.395, c 15.502, α 90.1, β 94.3, γ 90.8
K 0.447 0.695 0.925
K 0.870 0.801 0.424
K 0.155 0.188 0.575
K 0.682 0.306 0.068
Ca 0.864 0.342 0.342
Ca 0.409 0.148 0.843
Ca 0.705 0.844 0.156
Ca 0.171 0.653 0.647
Ge 0.236 0.058 0.309
Ge 0.810 0.931 0.692
Ge 0.330 0.559 0.190
Ge 0.072 0.435 0.809
Ge 0.515 0.493 0.497
Ge 0.053 0.994 0.000
F 0.153 0.433 0.119
F 0.646 0.074 0.633
F 0.404 0.933 0.381
F 0.253 0.310 0.743
F 0.702 0.329 0.495
F 0.928 0.041 0.103
F 0.744 0.076 0.949
F 0.647 0.536 0.394
F 0.987 0.787 0.748
F 0.535 0.691 0.254
F 0.841 0.288 0.833
F 0.487 0.197 0.340
F 0.990 0.880 0.596
F 0.535 0.806 0.656
F 0.084 0.698 0.161
F 0.532 0.617 0.100
F 0.323 0.380 0.897
F 0.921 0.553 0.881
F 0.032 0.115 0.398
F 0.040 0.190 0.245
F 0.138 0.510 0.280
F 0.593 0.426 0.220
F 0.098 0.048 0.726
F 0.635 0.969 0.787
F 0.431 0.010 0.220
F 0.970 0.925 0.278
F 0.330 0.569 0.781
F 0.866 0.490 0.715
F 0.329 0.659 0.498
F 0.213 0.404 0.445
F 0.815 0.586 0.548
F 0.385 0.452 0.600
F 0.872 0.825 0.007
F 0.360 0.911 0.052
F 0.176 0.949 0.897
F 0.235 0.161 0.994
K has 7 to 9 F at 2.56–3.07 Å; Ca has 8 F at 2.22–2.56 Å; Ge has 6 F at 1.77–1.84 Å.

The relaxation of S13 on the coarser k-mesh, printed by the script:
step   energy/eV  volume/Å³  force/(eV/Å)  pressure/GPa  cycles
   1  -421.69767    706.131        0.5372         2.395      11
   2  -421.64643    720.345         0.524         1.083      18
   3  -421.83923    705.157        0.0933         -0.25      14
   4  -421.84591    700.532        0.1165        -0.254       5
   5  -421.85783    695.605        0.0786         0.385      15
   6  -421.85917    694.697         0.082         0.412      14
   7  -421.86584    693.901        0.0975         0.496      12
   8   -421.8639    693.207         0.129         0.338      13
   9   -421.8676    694.607        0.1573         0.328      13
  10  -421.86692    693.052        0.0591         0.424      13
  11  -421.87112     694.33        0.0299         0.381      14

VASP's OSZICAR for S13, on the final 5×3×2 k-mesh:
       N       E                     dE             d eps       ncg     rms          rms(c)
DAV:   1    -0.421871321163E+03   -0.42187E+03   -0.22013E-05  7150   0.244E-02    0.170E-02
DAV:   2    -0.421871322746E+03   -0.15828E-05   -0.58256E-06  6350   0.174E-02    0.186E-02
DAV:   3    -0.421871323010E+03   -0.26431E-06   -0.24789E-06  5950   0.151E-02    0.233E-02
DAV:   4    -0.421871322511E+03    0.49965E-06   -0.25169E-06  5400   0.330E-02    0.157E-02
DAV:   5    -0.421871322736E+03   -0.22564E-06   -0.17945E-06  5440   0.183E-02
   1 F= -.42187132E+03 E0= -.42187132E+03  d E =-.237820E-28

S18, as DFT relaxed it:
P-1; a 4.710, b 9.303, c 15.436, α 86.2, β 89.8, γ 88.6
K 2i 0.367 0.203 0.436
K 2i 0.682 0.335 0.968
Ca 2i 0.632 0.860 0.839
Ca 2i 0.434 0.660 0.325
Ge 2i 0.031 0.559 0.818
Ge 2i 0.200 0.054 0.681
Ge 1a 0.000 0.000 0.000
Ge 1g 0.000 0.500 0.500
F 2i 0.043 0.974 0.593
F 2i 0.727 0.488 0.266
F 2i 0.205 0.444 0.899
F 2i 0.602 0.861 0.236
F 2i 0.195 0.922 0.091
F 2i 0.820 0.516 0.603
F 2i 0.805 0.412 0.794
F 2i 0.163 0.313 0.254
F 2i 0.995 0.777 0.335
F 2i 0.247 0.706 0.848
F 2i 0.226 0.391 0.100
F 2i 0.720 0.059 0.071
F 2i 0.471 0.127 0.606
F 2i 0.945 0.986 0.757
F 2i 0.417 0.893 0.706
F 2i 0.822 0.834 0.986
F 2i 0.850 0.327 0.491
F 2i 0.304 0.413 0.555
K has 8 or 11 F at 2.61–3.08 Å; Ca has 7 or 8 F at 2.24–2.53 Å; Ge has 6 F at 1.76–1.83 Å.

The relaxation of S18 on the coarser k-mesh, printed by the script:
step   energy/eV  volume/Å³  force/(eV/Å)  pressure/GPa  cycles
   1   -421.7507    685.224        0.5846         1.875      20
   2  -421.75403     671.61        0.5738         2.419      13
   3  -421.89899    675.685        0.1311        -0.199      14
   4  -421.89359    673.515        0.1483         0.035      14
   5   -421.9104    676.937        0.0946         0.076      17
   6   -421.9143    671.914        0.0389         0.209      13
   7  -421.91893    674.641        0.0333        -0.037      14

VASP's OSZICAR for S18, on the final 5×3×2 k-mesh:
       N       E                     dE             d eps       ncg     rms          rms(c)
DAV:   1    -0.421922602092E+03   -0.42192E+03   -0.98854E+00 11810   0.215E+01    0.292E+00
DAV:   2    -0.421914106271E+03    0.84958E-02   -0.16789E+00 14300   0.120E+01    0.525E+00
DAV:   3    -0.421931658855E+03   -0.17553E-01   -0.18612E-01 13160   0.216E+00    0.474E+00
DAV:   4    -0.421926561540E+03    0.50973E-02   -0.18004E-02 14660   0.129E+00    0.417E+00
DAV:   5    -0.421919535994E+03    0.70255E-02   -0.40127E-02 14130   0.179E+00    0.167E+00
DAV:   6    -0.421919821120E+03   -0.28513E-03   -0.94073E-03 15070   0.703E-01    0.113E+00
DAV:   7    -0.421919805478E+03    0.15641E-04   -0.85793E-04 16280   0.302E-01    0.949E-01
DAV:   8    -0.421919584289E+03    0.22119E-03   -0.78446E-04 13760   0.593E-01    0.392E-01
DAV:   9    -0.421919590795E+03   -0.65060E-05   -0.35765E-04 14040   0.114E-01    0.332E-01
DAV:  10    -0.421919575415E+03    0.15380E-04   -0.54194E-05  8670   0.530E-02    0.272E-01
DAV:  11    -0.421919531409E+03    0.44006E-04   -0.16401E-05  7740   0.104E-01    0.109E-01
DAV:  12    -0.421919511637E+03    0.19772E-04   -0.30171E-05  6710   0.549E-02    0.482E-02
DAV:  13    -0.421919508987E+03    0.26493E-05   -0.41182E-05  7520   0.300E-02
   1 F= -.42191951E+03 E0= -.42191951E+03  d E =-.349093E-31

S20, as DFT relaxed it:
P1; a 4.718, b 9.346, c 15.419, α 93.2, β 90.1, γ 91.0
K 0.415 0.189 0.567
K 0.082 0.324 0.039
K 0.481 0.649 0.974
K 0.143 0.783 0.439
Ca 0.120 0.846 0.162
Ca 0.345 0.643 0.680
Ca 0.199 0.329 0.333
Ca 0.386 0.109 0.839
Ge 0.726 0.547 0.189
Ge 0.849 0.433 0.826
Ge 0.564 0.042 0.320
Ge 0.969 0.928 0.681
Ge 0.747 0.990 0.002
Ge 0.775 0.487 0.506
F 0.731 0.954 0.404
F 0.581 0.560 0.797
F 0.553 0.427 0.111
F 0.174 0.855 0.769
F 0.545 0.907 0.913
F 0.951 0.507 0.402
F 0.596 0.465 0.608
F 0.954 0.069 0.089
F 0.117 0.309 0.858
F 0.361 0.136 0.240
F 0.788 0.756 0.671
F 0.494 0.688 0.158
F 0.654 0.396 0.923
F 0.028 0.575 0.887
F 0.767 0.208 0.337
F 0.306 0.113 0.399
F 0.247 0.856 0.610
F 0.808 0.000 0.591
F 0.966 0.600 0.103
F 0.917 0.678 0.257
F 0.806 0.977 0.239
F 0.338 0.887 0.295
F 0.656 0.287 0.770
F 0.047 0.469 0.730
F 0.494 0.499 0.275
F 0.966 0.406 0.214
F 0.170 0.094 0.705
F 0.705 0.993 0.755
F 0.487 0.926 0.077
F 0.944 0.828 0.014
F 0.546 0.149 0.988
F 0.999 0.055 0.924
F 0.930 0.314 0.513
F 0.474 0.400 0.451
F 0.078 0.572 0.560
F 0.621 0.658 0.497
K has 7 to 10 F at 2.58–3.10 Å; Ca has 7 or 8 F at 2.24–2.56 Å; Ge has 6 F at 1.76–1.83 Å.

The relaxation of S20 on the coarser k-mesh, printed by the script:
step   energy/eV  volume/Å³  force/(eV/Å)  pressure/GPa  cycles
   1  -421.71317    687.662        0.5509         1.799      13
   2  -421.71795    673.998        0.5427         2.517      12
   3  -421.87412    676.877        0.1559        -0.118      20
   4  -421.86927    682.162        0.0893        -0.192      13
   5  -421.88826    680.651        0.0484         0.026      14
   6  -421.88978    678.752         0.022         0.015      12

VASP's OSZICAR for S20, on the final 5×3×2 k-mesh:
       N       E                     dE             d eps       ncg     rms          rms(c)
DAV:   1    -0.421904389572E+03   -0.42190E+03   -0.99606E+00 11950   0.223E+01    0.318E+00
DAV:   2    -0.421888619454E+03    0.15770E-01   -0.17043E+00 14430   0.121E+01    0.518E+00
DAV:   3    -0.421901341228E+03   -0.12722E-01   -0.15427E-01 13000   0.203E+00    0.464E+00
DAV:   4    -0.421892249857E+03    0.90914E-02   -0.32197E-02 13850   0.187E+00    0.301E+00
DAV:   5    -0.421889814597E+03    0.24353E-02   -0.22379E-02 15190   0.992E-01    0.916E-01
DAV:   6    -0.421890003462E+03   -0.18886E-03   -0.46460E-03 14830   0.603E-01    0.630E-01
DAV:   7    -0.421889907520E+03    0.95941E-04   -0.13569E-03 13770   0.539E-01    0.211E-01
DAV:   8    -0.421889933020E+03   -0.25500E-04   -0.76211E-04 15460   0.177E-01    0.215E-01
DAV:   9    -0.421889929183E+03    0.38375E-05   -0.15234E-04 12960   0.670E-02    0.136E-01
DAV:  10    -0.421889929999E+03   -0.81646E-06   -0.39066E-05  8180   0.602E-02
   1 F= -.42188993E+03 E0= -.42188993E+03  d E =-.147788E-45

S22, as DFT relaxed it:
P1; a 9.497, b 9.576, c 9.640, α 108.5, β 107.8, γ 110.8
K 0.296 0.969 0.351
K 0.443 0.571 0.190
K 0.766 0.032 0.667
K 0.758 0.529 0.581
Ca 0.617 0.688 0.926
Ca 0.937 0.407 0.158
Ca 0.237 0.898 0.848
Ca 0.089 0.253 0.503
Ge 0.056 0.072 0.048
Ge 0.899 0.740 0.375
Ge 0.087 0.494 0.840
Ge 0.650 0.073 0.253
Ge 0.391 0.644 0.556
Ge 0.502 0.278 0.786
F 0.510 0.052 0.062
F 0.036 0.698 0.289
F 0.048 0.474 0.635
F 0.612 0.773 0.722
F 0.096 0.143 0.261
F 0.221 0.015 0.093
F 0.895 0.136 0.999
F 0.021 0.984 0.836
F 0.035 0.769 0.573
F 0.062 0.680 0.879
F 0.359 0.519 0.664
F 0.701 0.935 0.128
F 0.327 0.226 0.599
F 0.683 0.326 0.965
F 0.356 0.116 0.807
F 0.639 0.462 0.776
F 0.207 0.277 0.099
F 0.898 0.863 0.996
F 0.491 0.895 0.242
F 0.452 0.511 0.443
F 0.866 0.361 0.763
F 0.019 0.960 0.439
F 0.756 0.763 0.453
F 0.837 0.249 0.278
F 0.167 0.495 0.402
F 0.314 0.635 0.927
F 0.755 0.698 0.175
F 0.112 0.309 0.774
F 0.600 0.212 0.372
F 0.421 0.767 0.453
F 0.118 0.516 0.044
F 0.791 0.514 0.305
F 0.808 0.099 0.438
F 0.341 0.779 0.685
F 0.464 0.428 0.915
F 0.540 0.132 0.657
K has 9 F at 2.54–3.05 Å; Ca has 7 or 8 F at 2.19–2.68 Å; Ge has 6 F at 1.77–1.84 Å.

The relaxation of S22 on the coarser k-mesh, printed by the script:
step   energy/eV  volume/Å³  force/(eV/Å)  pressure/GPa  cycles
   1  -421.59849    697.402        0.5619         1.781       5
   2  -421.60721    683.543        0.5478         2.471      11
   3  -421.75962     687.16        0.1101        -0.226      13
   4   -421.7622    689.794         0.065        -0.025      14
   5  -421.77418    687.987        0.0223          0.22      14
   6  -421.77507    688.476        0.0453        -0.087      15
   7  -421.77812    688.795        0.0121         0.038      13
   8  -421.77818    688.795         0.012        -0.063       5
   9  -421.75096    675.106        0.0447         0.548      11
  10  -421.77897    687.082        0.0116        -0.009      14
  11  -421.77313    681.782        0.0291          0.17      13
  12  -421.77892    685.526        0.0102        -0.037      14
  13  -421.77644     682.78         0.011         0.181      12
  14   -421.7786     684.81        0.0053         0.097      16

VASP's OSZICAR for S22, on the final 3×3×3 k-mesh:
       N       E                     dE             d eps       ncg     rms          rms(c)
DAV:   1    -0.421775150848E+03   -0.42178E+03   -0.90109E+00 10710   0.201E+01    0.334E+00
DAV:   2    -0.421784047722E+03   -0.88969E-02   -0.11395E+00 13470   0.778E+00    0.403E+00
DAV:   3    -0.421786885151E+03   -0.28374E-02   -0.70717E-02 12795   0.143E+00    0.376E+00
DAV:   4    -0.421782310106E+03    0.45750E-02   -0.23125E-02 12090   0.187E+00    0.182E+00
DAV:   5    -0.421777895480E+03    0.44146E-02   -0.18819E-02 12180   0.120E+00    0.858E-01
DAV:   6    -0.421778308223E+03   -0.41274E-03   -0.75958E-03 14580   0.541E-01    0.616E-01
DAV:   7    -0.421778462647E+03   -0.15442E-03   -0.11308E-03 12945   0.210E-01    0.642E-01
DAV:   8    -0.421778503526E+03   -0.40879E-04   -0.12452E-04  9900   0.154E-01    0.490E-01
DAV:   9    -0.421778636891E+03   -0.13337E-03   -0.11452E-03 10920   0.811E-01    0.319E-01
DAV:  10    -0.421778607916E+03    0.28976E-04   -0.21400E-04 12750   0.136E-01    0.268E-01
DAV:  11    -0.421778596246E+03    0.11670E-04   -0.43607E-05  7065   0.428E-02
   1 F= -.42177860E+03 E0= -.42177860E+03  d E =-.635087E-34

S24, as DFT relaxed it:
P1; a 4.852, b 9.211, c 15.407, α 89.9, β 88.6, γ 88.5
K 0.005 0.349 0.791
K 0.634 0.165 0.311
K 0.998 0.816 0.198
K 0.501 0.677 0.678
Ca 0.636 0.634 0.400
Ca 0.910 0.848 0.936
Ca 0.515 0.132 0.595
Ca 0.907 0.357 0.076
Ge 0.015 0.920 0.440
Ge 0.481 0.037 0.075
Ge 0.127 0.421 0.556
Ge 0.511 0.536 0.931
Ge 0.278 0.485 0.241
Ge 0.902 0.982 0.749
F 0.970 0.550 0.629
F 0.376 0.008 0.185
F 0.163 0.048 0.366
F 0.817 0.622 0.887
F 0.458 0.653 0.251
F 0.742 0.929 0.649
F 0.047 0.041 0.850
F 0.424 0.431 0.343
F 0.695 0.361 0.937
F 0.310 0.281 0.494
F 0.642 0.891 0.813
F 0.253 0.779 0.402
F 0.778 0.128 0.118
F 0.305 0.210 0.067
F 0.884 0.286 0.592
F 0.347 0.364 0.646
F 0.099 0.816 0.753
F 0.426 0.501 0.821
F 0.785 0.868 0.351
F 0.835 0.783 0.501
F 0.916 0.467 0.466
F 0.378 0.553 0.522
F 0.667 0.862 0.074
F 0.181 0.946 0.038
F 0.233 0.962 0.527
F 0.761 0.057 0.473
F 0.204 0.452 0.970
F 0.641 0.566 0.038
F 0.097 0.319 0.231
F 0.985 0.570 0.298
F 0.572 0.400 0.186
F 0.132 0.545 0.140
F 0.687 0.145 0.742
F 0.169 0.075 0.691
F 0.620 0.055 0.967
F 0.339 0.713 0.934
K has 7 to 10 F at 2.56–3.20 Å; Ca has 7 or 8 F at 2.26–2.60 Å; Ge has 6 F at 1.78–1.85 Å.

The relaxation of S24 on the coarser k-mesh, printed by the script:
step   energy/eV  volume/Å³  force/(eV/Å)  pressure/GPa  cycles
   1  -421.67791    695.823         0.522         1.743      32
   2  -421.68625    681.999        0.5207         2.428      12
   3  -421.83965    687.812        0.0594        -0.142      13
   4  -421.83611     689.03        0.0714        -0.071      14
   5  -421.85025    688.102        0.0162          0.09      15

VASP's OSZICAR for S24, on the final 5×3×2 k-mesh:
       N       E                     dE             d eps       ncg     rms          rms(c)
DAV:   1    -0.421845226619E+03   -0.42185E+03   -0.98269E+00 11790   0.213E+01    0.271E+00
DAV:   2    -0.421846677169E+03   -0.14506E-02   -0.16732E+00 14590   0.119E+01    0.490E+00
DAV:   3    -0.421862669330E+03   -0.15992E-01   -0.16970E-01 13300   0.209E+00    0.450E+00
DAV:   4    -0.421856489332E+03    0.61800E-02   -0.19944E-02 14190   0.156E+00    0.375E+00
DAV:   5    -0.421851345019E+03    0.51443E-02   -0.34918E-02 14390   0.158E+00    0.131E+00
DAV:   6    -0.421851474715E+03   -0.12970E-03   -0.88434E-03 14810   0.817E-01    0.793E-01
DAV:   7    -0.421851514008E+03   -0.39293E-04   -0.11899E-03 16230   0.251E-01    0.663E-01
DAV:   8    -0.421851401854E+03    0.11215E-03   -0.43226E-04 13300   0.350E-01    0.354E-01
DAV:   9    -0.421851337873E+03    0.63982E-04   -0.19004E-04 13440   0.197E-01    0.181E-01
DAV:  10    -0.421851334995E+03    0.28780E-05   -0.23786E-04 13650   0.690E-02    0.167E-01
DAV:  11    -0.421851334673E+03    0.32214E-06   -0.32880E-05  7300   0.311E-02
   1 F= -.42185133E+03 E0= -.42185133E+03  d E =-.996977E-13

S26, as DFT relaxed it:
P1; a 9.580, b 9.684, c 9.686, α 108.6, β 111.6, γ 108.1
K 0.125 0.839 0.666
K 0.331 0.162 0.546
K 0.963 0.515 0.003
K 0.846 0.192 0.561
Ca 0.460 0.650 0.782
Ca 0.487 0.704 0.309
Ca 0.984 0.995 0.988
Ca 0.666 0.359 0.169
Ge 0.851 0.802 0.225
Ge 0.272 0.300 0.896
Ge 0.649 0.054 0.774
Ge 0.372 0.922 0.120
Ge 0.726 0.552 0.600
Ge 0.127 0.432 0.375
F 0.569 0.944 0.270
F 0.606 0.927 0.563
F 0.275 0.720 0.107
F 0.702 0.178 0.986
F 0.998 0.342 0.447
F 0.802 0.547 0.451
F 0.244 0.536 0.295
F 0.898 0.528 0.724
F 0.116 0.132 0.685
F 0.763 0.575 0.119
F 0.449 0.463 0.116
F 0.760 0.786 0.357
F 0.047 0.827 0.374
F 0.424 0.227 0.896
F 0.650 0.760 0.061
F 0.201 0.176 0.985
F 0.302 0.410 0.503
F 0.590 0.335 0.474
F 0.049 0.235 0.199
F 0.864 0.779 0.722
F 0.874 0.127 0.846
F 0.332 0.010 0.281
F 0.663 0.891 0.831
F 0.386 0.819 0.936
F 0.169 0.888 0.969
F 0.492 0.119 0.141
F 0.565 0.593 0.479
F 0.651 0.566 0.749
F 0.934 0.808 0.082
F 0.931 0.019 0.316
F 0.356 0.427 0.813
F 0.139 0.390 0.905
F 0.957 0.466 0.259
F 0.232 0.634 0.565
F 0.426 0.964 0.692
F 0.661 0.222 0.731
K has 8 or 9 F at 2.51–3.00 Å; Ca has 7 F at 2.24–2.54 Å; Ge has 6 F at 1.76–1.85 Å.

The relaxation of S26 on the coarser k-mesh, printed by the script:
step   energy/eV  volume/Å³  force/(eV/Å)  pressure/GPa  cycles
   1   -421.5386    700.545        0.5599         1.767       5
   2   -421.5437    686.625        0.5401         2.378      12
   3  -421.69239    695.861        0.0444        -0.554      13
   4   -421.6851    689.587        0.0877         0.236      13
   5  -421.69845     691.37        0.0232        -0.108      19
   6  -421.68325    686.672        0.0532         0.463      12
   7  -421.69888    690.505        0.0086         0.303      18
   8  -421.69842    692.865        0.0355         0.064      15

VASP's OSZICAR for S26, on the final 3×3×3 k-mesh:
       N       E                     dE             d eps       ncg     rms          rms(c)
DAV:   1     0.120586088686E+05    0.12059E+05   -0.16026E+05 10705   0.402E+03
DAV:   2     0.368367061472E+04   -0.83749E+04   -0.77400E+04  8220   0.159E+03
DAV:   3     0.234104493642E+03   -0.34496E+04   -0.32031E+04 10540   0.613E+02
DAV:   4    -0.511966090615E+03   -0.74607E+03   -0.72776E+03 11630   0.321E+02
DAV:   5    -0.587814557381E+03   -0.75848E+02   -0.74867E+02 12750   0.123E+02
DAV:   6    -0.593020475186E+03   -0.52059E+01   -0.51818E+01 12450   0.336E+01    0.854E+01
DAV:   7    -0.445390573685E+03    0.14763E+03   -0.26816E+01 11540   0.377E+01    0.797E+01
DAV:   8    -0.425231814305E+03    0.20159E+02   -0.26476E+01 13420   0.487E+01    0.565E+01
DAV:   9    -0.430390475633E+03   -0.51587E+01   -0.13572E+02 12060   0.121E+02    0.316E+01
DAV:  10    -0.430287483633E+03    0.10299E+00   -0.29792E+01 12950   0.291E+01    0.423E+01
DAV:  11    -0.430172882041E+03    0.11460E+00   -0.11113E+00 13120   0.479E+00    0.415E+01
DAV:  12    -0.424531868177E+03    0.56410E+01   -0.56290E+00 12000   0.179E+01    0.500E+01
DAV:  13    -0.421548392213E+03    0.29835E+01   -0.10770E+01 12320   0.273E+01    0.321E+01
DAV:  14    -0.421831475657E+03   -0.28308E+00   -0.41793E+00 12490   0.174E+01    0.185E+01
DAV:  15    -0.421854622684E+03   -0.23147E-01   -0.81797E-01 12750   0.449E+00    0.207E+01
DAV:  16    -0.421765599721E+03    0.89023E-01   -0.26325E-01 11890   0.631E+00    0.203E+01
DAV:  17    -0.421721305265E+03    0.44294E-01   -0.34866E-01 12200   0.616E+00    0.183E+01
DAV:  18    -0.421721656385E+03   -0.35112E-03   -0.91876E-02 12130   0.152E+00    0.173E+01
DAV:  19    -0.421724304637E+03   -0.26483E-02   -0.57901E-03 13200   0.398E-01    0.170E+01
DAV:  20    -0.421735859204E+03   -0.11555E-01   -0.41966E-03 13000   0.572E-01    0.172E+01
DAV:  21    -0.421714021318E+03    0.21838E-01   -0.65967E-02 11850   0.249E+00    0.115E+01
DAV:  22    -0.421712555891E+03    0.14654E-02   -0.23405E-02 12060   0.697E-01    0.978E+00
DAV:  23    -0.421711599661E+03    0.95623E-03   -0.41499E-03 14770   0.457E-01    0.902E+00
DAV:  24    -0.421698106770E+03    0.13493E-01   -0.15302E-02 11830   0.152E+00    0.826E+00
DAV:  25    -0.421694679206E+03    0.34276E-02   -0.14404E-02 12800   0.110E+00    0.720E+00
DAV:  26    -0.421694360670E+03    0.31854E-03   -0.29610E-03 11600   0.261E-01    0.744E+00
DAV:  27    -0.421694514599E+03   -0.15393E-03   -0.20477E-04 12080   0.719E-02    0.745E+00
DAV:  28    -0.421694760643E+03   -0.24604E-03   -0.15291E-04  9490   0.115E-01    0.701E+00
DAV:  29    -0.421695314131E+03   -0.55349E-03   -0.30779E-03 11130   0.640E-01    0.532E+00
DAV:  30    -0.421695724900E+03   -0.41077E-03   -0.14382E-03 13120   0.255E-01    0.472E+00
DAV:  31    -0.421695790102E+03   -0.65202E-04   -0.21092E-04 10000   0.747E-02    0.470E+00
DAV:  32    -0.421696338063E+03   -0.54796E-03   -0.11815E-03 10690   0.259E-01    0.358E+00
DAV:  33    -0.421697451999E+03   -0.11139E-02   -0.73192E-03 11380   0.619E-01    0.148E+00
DAV:  34    -0.421698240412E+03   -0.78841E-03   -0.33172E-03 13470   0.317E-01    0.864E-01
DAV:  35    -0.421698358914E+03   -0.11850E-03   -0.34109E-04 12160   0.829E-02    0.858E-01
DAV:  36    -0.421698337324E+03    0.21590E-04   -0.37834E-05  6650   0.612E-02    0.847E-01
DAV:  37    -0.421698264515E+03    0.72809E-04   -0.12138E-04  8900   0.866E-02    0.732E-01
DAV:  38    -0.421698326569E+03   -0.62054E-04   -0.33436E-05  6780   0.658E-02    0.617E-01
DAV:  39    -0.421698346242E+03   -0.19673E-04   -0.21639E-05  5420   0.249E-02    0.599E-01
DAV:  40    -0.421698334138E+03    0.12104E-04   -0.70868E-06  4370   0.186E-02
   1 F= -.42169833E+03 E0= -.42169833E+03  d E =-.178800E-17
